# Phonons of Cu3Se2 in DFT: Sr4Cu8Si5Se3O24

Calculated with VASP (r²SCAN+rVV10) and phonopy.

## The displacements

| Run | Atom | Displacement (Å) | Energy above the undisplaced cell (meV) | Restoring force over displacement (eV/Å²) | Electronic steps |
| --- | --- | --- | --- | --- | --- |
| 1 | Cu 1 | −0.0102 −0.0102 −0.0139 | 0.64 | 3.334 | 19 |
| 2 | Cu 17 | −0.0102 0.0102 0.0139 | 1.12 | 5.577 | 18 |
| 3 | Cu 17 | −0.0102 −0.0102 −0.0139 | 0.87 | 4.882 | 20 |
| 4 | Se 49 | −0.0102 0.0102 0.0139 | 1.23 | 7.402 | 19 |
| 5 | Se 49 | −0.0102 −0.0102 −0.0139 | 2.24 | 9.513 | 20 |
| 6 | Cu 1 | 0.0102 0.0102 0.0139 | 0.62 | 3.183 | 19 |
| 7 | Cu 17 | 0.0102 −0.0102 −0.0139 | 1.03 | 5.108 | 20 |
| 8 | Cu 17 | 0.0102 0.0102 0.0139 | 1.06 | 4.997 | 20 |
| 9 | Se 49 | 0.0102 −0.0102 −0.0139 | 1.75 | 7.571 | 19 |
| 10 | Se 49 | 0.0102 0.0102 0.0139 | 1.55 | 9.732 | 20 |

## The run that the report quotes

```
DAV:  14    -0.974338826634E+03   -0.17180E-03   -0.31788E-03 13888   0.287E-01    0.116E-01
DAV:  15    -0.974338785926E+03    0.40708E-04   -0.57806E-04 11376   0.176E-01    0.857E-02
DAV:  16    -0.974338787955E+03   -0.20290E-05   -0.34941E-04 13056   0.111E-01    0.601E-02
DAV:  17    -0.974338808699E+03   -0.20744E-04   -0.15718E-04 12752   0.730E-02    0.526E-02
DAV:  18    -0.974338789049E+03    0.19651E-04   -0.70333E-05 10064   0.754E-02    0.249E-02
DAV:  19    -0.974338786439E+03    0.26096E-05   -0.29113E-05 10328   0.388E-02    0.153E-02
DAV:  20    -0.974338787724E+03   -0.12848E-05   -0.15584E-05  8368   0.187E-02
   1 F= -.97433879E+03 E0= -.97410864E+03  d E =-.460293E+00
```

```
  FREE ENERGIE OF THE ION-ELECTRON SYSTEM (eV)
  ---------------------------------------------------
  free  energy   TOTEN  =      -974.33878772 eV

  energy  without entropy=     -973.87849466  energy(sigma->0) =     -974.10864119
 POSITION                                       TOTAL-FORCE (eV/Angst)
 -----------------------------------------------------------------------------------
     -0.00000      0.00000      0.00000         0.000045     -0.002715     -0.000622
     -6.30149      6.30149     -4.30203         0.000294      0.000094      0.000080
     -6.30149      6.30149      0.00000        -0.000474     -0.000171      0.000632
     -6.30149      6.30149      4.30203        -0.000344     -0.000784     -0.000259
     -6.30149      0.00000      0.00000         0.000109      0.000271      0.000228
    -12.60297      6.30149     -4.30203        -0.000202      0.000299     -0.000119
     -6.30149      0.00000     -8.60406         0.010020     -0.011251      0.008803
     -6.30149      0.00000     -4.30203        -0.002009      0.001055      0.001547
     -9.45223      3.15074      0.00000        -0.011251      0.010020      0.008803
     -3.15074     -3.15074     -4.30203         0.001055     -0.002009      0.001547
     -9.45223      3.15074     -8.60406         0.000271      0.000109      0.000228
     -9.45223      3.15074     -4.30203         0.000299     -0.000202     -0.000119
     -3.15074      3.15074      0.00000        -0.002715      0.000045     -0.000622
     -3.15074      3.15074      4.30203         0.000094      0.000294      0.000080
     -9.45223      9.45223      0.00000        -0.000171     -0.000474      0.000632
     -3.15074      3.15074     -4.30203        -0.000784     -0.000344     -0.000259
     -4.06555     -0.91481     -5.32663         0.017111      0.017111      0.060035
    -10.36704      5.38668     -9.62866        -0.003594     -0.003594      0.001707
    -10.36704      5.38668     -5.32663        -0.002930     -0.002930      0.001015
    -10.36704      5.38668     -1.02460        -0.007109     -0.007109      0.018285
    -10.36704     -0.91481     -5.32663        -0.002869     -0.003233      0.001613
    -16.66852      5.38668     -9.62866        -0.002784     -0.004133      0.002364
    -10.36704     -0.91481    -13.93069        -0.003233     -0.002869      0.001613
    -10.36704     -0.91481     -9.62866        -0.004133     -0.002784      0.002364
     -7.21629      4.06555      1.02460        -0.002188      0.003193     -0.002023
     -7.21629      4.06555      5.32663        -0.003528      0.003394     -0.002669
     -7.21629      4.06555     -7.57946        -0.003289      0.003393     -0.001901
     -7.21629      4.06555     -3.27743        -0.003484      0.004014     -0.000522
     -7.21629     -2.23594     -7.57946         0.036500      0.015685     -0.000152
     -7.21629     -2.23594     -3.27743        -0.003574      0.004030     -0.002405
    -13.51778      4.06555     -7.57946        -0.003418      0.003248     -0.001825
    -13.51778      4.06555     -3.27743        -0.004143      0.003391     -0.003013
    -11.68817      2.23594      1.02460         0.015685      0.036500     -0.000152
    -11.68817      2.23594    -11.88149         0.004030     -0.003574     -0.002405
    -11.68817      2.23594     -7.57946         0.003248     -0.003418     -0.001825
    -11.68817      2.23594     -3.27743         0.003391     -0.004143     -0.003013
     -5.38668      2.23594      1.02460         0.003393     -0.003289     -0.001901
    -11.68817      8.53742     -3.27743         0.004014     -0.003484     -0.000522
    -11.68817      8.53742      1.02460         0.003193     -0.002188     -0.002023
     -5.38668      2.23594     -3.27743         0.003394     -0.003528     -0.002669
    -14.83891      7.21629     -5.32663         0.003664      0.003748      0.001781
     -8.53742      0.91481     -9.62866         0.003480      0.004464      0.001261
     -8.53742      0.91481     -5.32663         0.003748      0.003664      0.001781
     -8.53742      0.91481     -1.02460         0.004464      0.003480      0.001261
     -8.53742      7.21629     -5.32663         0.002634      0.002634      0.002641
     -8.53742      7.21629     -1.02460         0.003897      0.003897      0.001971
     -8.53742      7.21629      3.27743         0.004154      0.004154      0.003243
     -2.23594      0.91481     -1.02460         0.002858      0.002858      0.001024
    -11.14017      4.61354      1.15886        -0.088024     -0.088024     -0.121172
     -4.84886     -1.69812     -3.15706         0.011821      0.011821      0.020510
    -11.15035      4.60337     -7.45909         0.009947      0.009947      0.016172
    -11.15035      4.60337     -3.15706         0.010174      0.010174      0.022574
     -4.84886      4.60337      1.14497         0.008993      0.009308      0.015086
     -4.84886      4.60337      5.44700         0.008449      0.009434      0.015631
    -11.15035     10.90486      1.14497         0.009308      0.008993      0.015086
     -4.84886      4.60337     -3.15706         0.009434      0.008449      0.015631
     -7.99961      4.84886      3.15706         0.019637     -0.006835     -0.007956
     -7.99961      4.84886     -9.74903         0.009122     -0.010024     -0.015300
     -7.99961      4.84886     -5.44700         0.009530     -0.009699     -0.015891
     -7.99961      4.84886     -1.14497         0.008196     -0.011742     -0.018070
     -7.99961     -1.45263     -5.44700         0.008973     -0.008794     -0.014256
    -14.30109      4.84886     -9.74903         0.009532     -0.009138     -0.015421
    -14.30109      4.84886     -5.44700         0.010372     -0.009879     -0.015293
     -7.99961     -1.45263     -9.74903         0.022803     -0.010239     -0.008477
    -10.90486      1.45263    -14.05107        -0.008794      0.008973     -0.014256
    -10.90486      1.45263     -9.74903        -0.009138      0.009532     -0.015421
    -10.90486      1.45263     -5.44700        -0.009879      0.010372     -0.015293
    -10.90486      1.45263     -1.14497        -0.010239      0.022803     -0.008477
    -10.90486      7.75411     -5.44700        -0.009699      0.009530     -0.015891
    -10.90486      7.75411     -1.14497        -0.011742      0.008196     -0.018070
     -4.60337      1.45263     -5.44700        -0.006835      0.019637     -0.007956
     -4.60337      1.45263     -1.14497        -0.010024      0.009122     -0.015300
     -7.75411      1.69812      1.14497        -0.009040     -0.010067      0.016898
    -14.05560      7.99961     -3.15706        -0.009172     -0.010578      0.015616
     -7.75411      1.69812     -7.45909        -0.010067     -0.009040      0.016898
     -7.75411      1.69812     -3.15706        -0.010578     -0.009172      0.015616
     -7.75411     -4.60337     -7.45909        -0.000925     -0.000925      0.015275
    -14.05560      1.69812    -11.76112        -0.009438     -0.009438      0.015431
    -14.05560      1.69812     -7.45909        -0.009837     -0.009837      0.015431
    -14.05560      1.69812     -3.15706        -0.009676     -0.009676      0.015131
 -----------------------------------------------------------------------------------
    total drift:                               -0.000304     -0.000311     -0.001210
```

## Frequencies at the wave vectors that the supercell holds, in THz

(0.250, 0.000, 0.500): 1.60 1.60 1.82 1.82 2.62 2.62 2.75 2.75 2.96 2.96 3.37 3.37 3.68 3.68 3.93 3.93 4.59 4.59 5.02 5.02 5.73 5.73 6.01 6.01 6.14 6.14 6.37 6.37 6.85 6.85

(0.000, 0.500, 0.500): 1.74 1.74 2.04 2.04 2.10 2.10 2.25 2.25 3.24 3.24 3.62 3.62 3.67 3.67 3.83 3.83 4.35 4.35 4.91 4.91 5.91 5.91 6.00 6.00 6.09 6.09 6.43 6.43 6.53 6.53

(0.500, 0.500, 0.500): 1.85 1.85 1.93 1.93 2.17 2.17 2.60 2.60 2.99 2.99 3.58 3.58 3.77 3.77 4.35 4.35 4.82 4.82 4.94 4.94 5.88 5.88 5.98 5.98 6.15 6.15 6.44 6.44 6.59 6.59

(0.500, 0.000, 0.000): 1.87 1.87 2.20 2.20 2.43 3.02 3.06 3.12 3.24 3.33 3.33 3.52 3.52 3.54 4.17 4.45 4.67 4.67 5.15 5.15 5.57 5.60 5.70 5.80 5.93 5.93 6.36 6.75 6.75 6.79
